# Self-consistent phonons for F1-1: CoRe6Au

Its self-consistent runs, the preliminary ones and those for corrections included. Energies and band edges depend on the cutoff and k-points, and different programs and functionals share no zero
| Program | Functional | Cutoff (eV) | Cell | Å³/atom | k-points | Energy (eV) | Pressure (GPa) | Largest force (eV/Å) |
| --- | --- | --- | --- | --- | --- | --- | --- | --- |
| Our DFT code | r2scan+rvv10 | 500 | Re12Co2Au2 | 14.180 | 16 | −167117.49804 | −0.388 | 0.0600 |
| Our DFT code | r2scan+rvv10 | 500 | Re12Co2Au2 | 14.167 | 42 | −167117.54725 | 0.014 | 0.0066 |
| Our DFT code | r2scan+rvv10 | 500 | Re12Co2Au2 | 14.167 | 80 | −167117.54060 | 0.052 | 0.0415 |
| Our DFT code | r2scan+rvv10 | 500 | Re12Co2Au2 | 14.167 | 64 | −167117.54904 | 0.049 | 0.0292 |
| Our DFT code | r2scan+rvv10 | 500 | Re48Co8Au8 | 14.390 | 16 | −668461.10218 | −0.439 | 4.2618 |
| Our DFT code | r2scan+rvv10 | 500 | Re48Co8Au8 | 14.390 | 16 | −668461.57212 | −0.235 | 4.3317 |
| Our DFT code | r2scan+rvv10 | 500 | Re48Co8Au8 | 14.390 | 16 | −668462.57901 | −1.118 | 4.2202 |
| Our DFT code | r2scan+rvv10 | 500 | Re48Co8Au8 | 14.390 | 16 | −668461.73300 | 0.020 | 4.0769 |
| Our DFT code | r2scan+rvv10 | 500 | Re48Co8Au8 | 14.390 | 16 | −668461.13777 | −0.813 | 4.8266 |
| Our DFT code | r2scan+rvv10 | 500 | Re48Co8Au8 | 14.390 | 16 | −668461.92893 | −0.981 | 3.6373 |
| Our DFT code | r2scan+rvv10 | 500 | Re48Co8Au8 | 14.390 | 16 | −668462.88000 | −1.095 | 3.3983 |
| Our DFT code | r2scan+rvv10 | 500 | Re48Co8Au8 | 14.390 | 16 | −668463.64117 | −1.422 | 3.5220 |
| Our DFT code | r2scan+rvv10 | 500 | Re48Co8Au8 | 14.390 | 16 | −668460.86562 | 0.765 | 4.6573 |
| Our DFT code | r2scan+rvv10 | 500 | Re48Co8Au8 | 14.390 | 16 | −668462.02517 | −0.237 | 3.8284 |
| Our DFT code | r2scan+rvv10 | 500 | Re48Co8Au8 | 14.390 | 16 | −668461.96738 | −0.193 | 4.9089 |
| Our DFT code | r2scan+rvv10 | 500 | Re48Co8Au8 | 14.390 | 16 | −668461.36611 | −0.114 | 5.8937 |
| Our DFT code | r2scan+rvv10 | 500 | Re48Co8Au8 | 14.390 | 16 | −668461.18343 | −0.183 | 3.9807 |
| Our DFT code | r2scan+rvv10 | 500 | Re48Co8Au8 | 14.390 | 16 | −668461.20605 | −0.378 | 4.5663 |
